# A search for the first reaction for S1: Be3V3Cu2IO12

Its self-consistent runs, the preliminary ones and those for corrections included. Energies and band edges depend on the cutoff and k-points, and different programs and functionals share no zero
| Program | Functional | Cutoff (eV) | Cell | Å³/atom | k-points | Energy (eV) | Pressure (GPa) | Largest force (eV/Å) |
| --- | --- | --- | --- | --- | --- | --- | --- | --- |
| VASP | r2scan+rvv10 (spin) | 500 | Be2O2 | 6.847 | 24 | −32.26271 |  | 0.0221 |
| VASP | r2scan+rvv10 | 600 | Be2O2 | 6.851 | 21 | −32.26701 | −0.002 | 0.0005 |
| VASP | r2scan+rvv10 | 600 | Be2O2 | 6.851 | 64 | −32.26726 | −0.002 | 0.0002 |
| VASP | r2scan+rvv10 (spin) | 500 | Cu5I7 | 30.752 | 8 | −225.59330 |  | 0.0326 |
| VASP | r2scan+rvv10 | 600 | Cu5I7 | 29.377 | 11 | −225.70404 | 0.020 | 0.0040 |
| VASP | r2scan+rvv10 (spin) | 500 | Cu5I7 | 29.377 | 18 | −225.70570 |  | 0.0212 |
| VASP | r2scan+rvv10 | 500 | Cu5I7 | 29.377 | 18 | −225.70570 |  | 0.0212 |
| VASP | r2scan+rvv10 (spin) | 500 | Cu5I7 | 29.377 | 18 | −225.70570 |  | 0.0211 |
| VASP | r2scan+rvv10 (spin) | 500 | Cu5I7 | 29.377 | 26 | −225.70362 |  | 0.0224 |
| VASP | r2scan+rvv10 (spin) | 500 | Cu5I7 | 29.377 | 18 | −225.70570 |  | 0.0213 |
| VASP | r2scan+rvv10 | 600 | Cu5I7 | 29.377 | 50 | −225.67132 | −0.054 | 0.0171 |
| VASP | r2scan+rvv10 (spin) | 500 | V2Cu1O6 | 10.893 | 31 | −96.20524 |  | 0.5282 |
| VASP | r2scan+rvv10 (spin) | 600 | V2Cu1O6 | 10.672 | 31 | −96.25779 | 0.059 | 0.0121 |
| VASP | r2scan+rvv10 (spin) | 600 | V2Cu1O6 | 10.672 | 148 | −96.25689 | 0.232 | 0.0130 |
| VASP | r2scan+rvv10 | 500 | V2Cu1O6 | 10.672 | 58 | −95.91132 |  | 0.3568 |
| VASP | r2scan+rvv10 (spin) | 500 | V2Cu1O6 | 10.672 | 58 | −96.22369 |  | 0.0235 |
| VASP | r2scan+rvv10 (spin) | 500 | V4Cu2O12 | 10.672 | 30 | −192.45798 |  | 0.0434 |
| VASP | r2scan+rvv10 (spin) | 500 | V4Cu2O12 | 10.672 | 31 | −192.47181 |  | 0.0433 |
| VASP | r2scan+rvv10 (spin) | 500 | V2Cu1O6 | 10.672 | 61 | −96.22384 |  | 0.0229 |
| VASP | r2scan+rvv10 (spin) | 600 | V4Cu2O12 | 10.672 | 62 | −192.53384 | 0.183 | 0.0556 |
| VASP | r2scan+rvv10 (spin) | 500 | Cu2O2 | 10.677 | 42 | −35.73753 |  | 0.0055 |
| VASP | r2scan+rvv10 (spin) | 600 | Cu2O2 | 10.638 | 57 | −35.72753 | −0.045 | 0.0028 |
| VASP | r2scan+rvv10 | 500 | Cu2O2 | 10.638 | 86 | −35.61277 |  | 0.0047 |
| VASP | r2scan+rvv10 (spin) | 500 | Cu2O2 | 10.638 | 86 | −35.73979 |  | 0.0046 |
| VASP | r2scan+rvv10 (spin) | 500 | Cu2O2 | 10.638 | 86 | −35.78829 |  | 0.0045 |
| VASP | r2scan+rvv10 (spin) | 500 | Cu4O4 | 10.638 | 48 | −71.57900 |  | 0.0021 |
| VASP | r2scan+rvv10 (spin) | 500 | Cu4O4 | 10.638 | 48 | −71.57279 |  | 0.0023 |
| VASP | r2scan+rvv10 (spin) | 500 | Cu4O4 | 10.638 | 50 | −71.60524 |  | 0.1669 |
| VASP | r2scan+rvv10 (spin) | 500 | Cu2O2 | 10.638 | 95 | −35.73916 |  | 0.0037 |
| VASP | r2scan+rvv10 (spin) | 500 | Cu8O8 | 10.638 | 24 | −143.19536 |  | 0.0030 |
| VASP | r2scan+rvv10 (spin) | 500 | Cu4O4 | 10.638 | 44 | −71.63951 |  | 0.0031 |
| VASP | r2scan+rvv10 (spin) | 500 | Cu2O2 | 10.638 | 88 | −35.73870 |  | 0.0046 |
| VASP | r2scan+rvv10 (spin) | 600 | Cu4O4 | 10.656 | 21 | −71.61366 | 0.120 | 0.0061 |
| VASP | r2scan+rvv10 | 600 | Cu2O2 | 10.624 | 57 | −35.60778 | −0.084 | 0.0118 |
| VASP | r2scan+rvv10 (spin) | 600 | Cu4O4 | 10.656 | 58 | −71.61334 | −0.026 | 0.0073 |
| VASP | r2scan+rvv10 | 600 | Cu2O2 | 10.624 | 694 | −35.60685 | −0.073 | 0.0123 |
| VASP | r2scan+rvv10 (spin) | 500 | Cu2I4O12 | 14.456 | 11 | −196.21315 |  | 0.8080 |
| VASP | r2scan+rvv10 (spin) | 600 | Cu2I4O12 | 14.012 | 8 | −196.32931 | −0.011 | 0.0025 |
| VASP | r2scan+rvv10 | 500 | Cu2I4O12 | 14.012 | 10 | −195.37821 |  | 0.1163 |
| VASP | r2scan+rvv10 (spin) | 500 | Cu2I4O12 | 14.012 | 10 | −196.34392 |  | 0.0097 |
| VASP | r2scan+rvv10 (spin) | 500 | Cu2I4O12 | 14.012 | 10 | −196.32400 |  | 0.0284 |
| VASP | r2scan+rvv10 (spin) | 500 | Cu4I8O24 | 14.012 | 6 | −392.70342 |  | 0.0133 |
| VASP | r2scan+rvv10 (spin) | 500 | Cu2I4O12 | 14.012 | 11 | −196.34542 |  | 0.0120 |
| VASP | r2scan+rvv10 (spin) | 600 | Cu2I4O12 | 14.012 | 28 | −196.32990 | 0.060 | 0.0046 |
| VASP | r2scan+rvv10 (spin) | 500 | Be2I4O12 | 13.683 | 10 | −191.06831 |  | 0.8471 |
| VASP | r2scan+rvv10 | 600 | Be2I4O12 | 14.201 | 8 | −191.52253 | −0.008 | 0.0371 |
| VASP | r2scan+rvv10 | 600 | Be2I4O12 | 14.217 | 8 | −191.52355 | −0.017 | 0.0323 |
| VASP | r2scan+rvv10 | 600 | Be2I4O12 | 14.217 | 28 | −191.52341 | −0.037 | 0.0335 |
| VASP | r2scan+rvv10 (spin) | 500 | Cu4V4O14 | 12.709 | 9 | −227.89477 |  | 0.4914 |
| VASP | r2scan+rvv10 (spin) | 600 | Cu4V4O14 | 12.540 | 9 | −227.99874 | −0.018 | 0.0316 |
| VASP | r2scan+rvv10 (spin) | 600 | Cu4V4O14 | 12.540 | 27 | −227.99927 | −0.051 | 0.0321 |
| VASP | r2scan+rvv10 | 500 | Cu4V4O14 | 12.540 | 15 | −226.76464 |  | 0.4863 |
| VASP | r2scan+rvv10 (spin) | 500 | Cu4V4O14 | 12.540 | 15 | −227.95194 |  | 0.0288 |
| VASP | r2scan+rvv10 (spin) | 500 | Cu4V4O14 | 12.540 | 15 | −227.99012 |  | 0.0940 |
| VASP | r2scan+rvv10 (spin) | 500 | Cu4V4O14 | 12.540 | 15 | −227.97790 |  | 0.0556 |
| VASP | r2scan+rvv10 (spin) | 500 | Cu4V4O14 | 12.540 | 15 | −227.95936 |  | 0.1028 |
| VASP | r2scan+rvv10 (spin) | 600 | Cu4V4O14 | 12.540 | 26 | −228.03711 | −0.097 | 0.1012 |
| VASP | r2scan+rvv10 (spin) | 500 | Be1O1 | 6.820 | 20 | −16.11760 |  | 0.0000 |
| VASP | r2scan+rvv10 | 600 | Be1O1 | 6.840 | 16 | −16.11928 | 0.005 | 0.0000 |
| VASP | r2scan+rvv10 | 600 | Be1O1 | 6.840 | 56 | −16.11960 | 0.000 | 0.0000 |
| VASP | r2scan+rvv10 (spin) | 500 | Cu2O2 | 10.703 | 27 | −35.74285 |  | 0.0000 |
| VASP | r2scan+rvv10 (spin) | 600 | Cu2O2 | 10.641 | 42 | −35.72755 | −0.016 | 0.0000 |
| VASP | r2scan+rvv10 | 500 | Cu2O2 | 10.641 | 62 | −35.61367 |  | 0.0000 |
| VASP | r2scan+rvv10 (spin) | 500 | Cu2O2 | 10.641 | 62 | −35.74087 |  | 0.0000 |
| VASP | r2scan+rvv10 (spin) | 500 | Cu2O2 | 10.641 | 62 | −35.78938 |  | 0.0000 |
| VASP | r2scan+rvv10 (spin) | 500 | Cu4O4 | 10.641 | 36 | −71.57453 |  | 0.0000 |
| VASP | r2scan+rvv10 (spin) | 500 | Cu4O4 | 10.641 | 48 | −71.60818 |  | 0.1668 |
| VASP | r2scan+rvv10 (spin) | 500 | Cu2O2 | 10.641 | 80 | −35.74066 |  | 0.0000 |
| VASP | r2scan+rvv10 (spin) | 500 | Cu4O4 | 10.641 | 32 | −71.63999 |  | 0.0003 |
| VASP | r2scan+rvv10 (spin) | 500 | Cu2O2 | 10.641 | 64 | −35.73966 |  | 0.0000 |
| VASP | r2scan+rvv10 (spin) | 500 | Cu8O8 | 10.641 | 18 | −143.26049 |  | 0.0000 |
| VASP | r2scan+rvv10 (spin) | 600 | Cu4O4 | 10.661 | 17 | −71.61255 | −0.142 | 0.0005 |
| VASP | r2scan+rvv10 | 600 | Cu2O2 | 10.621 | 42 | −35.60797 | −0.038 | 0.0000 |
| VASP | r2scan+rvv10 | 600 | Cu2O2 | 10.621 | 392 | −35.60761 | 0.005 | 0.0000 |
